# Charges and bonding: Ba4Ti3Si3, polymorph S5

Calculated with VASP (r²SCAN+rVV10 and r²SCAN).

Ba4Ti3Si3 is treated as an alloy, with no charges.

Charges and bonding of Ba4Ti3Si3 in polymorph S5
Structure: S5 (Cm), 40 atoms
Method: Bader basins of the density in r²SCAN with rVV10, by critic2

Bader charges (e) and basin volumes (Å³), as each element's mean (± is the change with lighter settings, and at least 0.01)
Ba: +0.67 ± 0.01, volume 48.5, sites from -0.10 to +1.27
Ti: +1.11 ± 0.01, volume 13.3, sites from +1.10 to +1.13
Si: -2.00 ± 0.01, volume 36.2, sites from -2.06 to -1.79

Hirshfeld charges (e), as each element's mean
Ba +0.13, Ti +0.10, Si -0.27

Least density on the line between neighbours (e/Å³), as a mean, with their mean distance and the ELF there
Ti–Si: 0.33 at 2.57 Å, ELF 0.32
Ti–Ti: 0.19 at 3.04 Å, ELF 0.36
Ba–Si: 0.12 at 3.46 Å, ELF 0.15
Ba–Ti: 0.07 at 3.75 Å, ELF 0.09
Ba–Ba: 0.03 at 4.37 Å, ELF 0.08
Only the outer shell of Si counts in this ELF, which raises it beside that element even where a bond is ionic. A high value there doesn't show covalent bonding.

Range of the smooth density's electrostatic energy at the nuclei, among each element's sites (eV; not core levels: no exchange, correlation or one-centre terms)
Ba 1.66, Ti 0.02, Si 0.09

Wall time and hardware
Rough PBE steps, only to start the orbitals (for the charges), in VASP at 600 eV, 40 atoms of S5 (Cm), 21 k-points, 212 bands: 1826 s on 16 CPU cores (AMD EPYC)
r²SCAN+rVV10, self-consistent (for the charges), in VASP at 600 eV, 40 atoms of S5 (Cm), 21 k-points, 212 bands: 7493 s on 16 CPU cores (AMD EPYC)
r²SCAN+rVV10, ELF of converged orbitals (for the charges), in VASP at 600 eV, 40 atoms of S5 (Cm), 21 k-points, 212 bands: 44 s on 16 CPU cores (AMD EPYC)
Rough PBE steps, only to start the orbitals (for the charges' error bars), in VASP at 500 eV, 40 atoms of S5 (Cm), 13 k-points, 212 bands: 744 s on 16 CPU cores (AMD EPYC)
r²SCAN, self-consistent (for the charges' error bars), in VASP at 500 eV, 40 atoms of S5 (Cm), 13 k-points, 212 bands: 3421 s on 16 CPU cores (AMD EPYC)
Bader basins in critic2, 40 atoms of S5 (Cm), grid 64×64×1080: 15.2 s with 16 CPU threads (AMD EPYC)
Hirshfeld charges in critic2, 40 atoms of S5 (Cm), grid 64×64×1080: 28.8 s with 16 CPU threads (AMD EPYC)
